# A molecule's splitting by DFT for F1-1: LuTiFeIrPt

Its self-consistent runs, the preliminary ones and those for corrections included. Energies and band edges depend on the cutoff and k-points, and different programs and functionals share no zero. A gap that is reported also takes in k-points off these meshes
| Program | Functional | Cutoff (eV) | Cell | Å³/atom | k-points | Energy (eV) | Band edges on its mesh (eV) | Pressure (GPa) | Largest force (eV/Å) |
| --- | --- | --- | --- | --- | --- | --- | --- | --- | --- |
| Our DFT code | r2scan (spin) | 500 | Lu2Ti2Fe2Ir2Pt2 | 16.299 | 16 | −92446.97350 |  | 2.534 | 0.3529 |
| Our DFT code | r2scan (spin) | 500 | Lu2Ti2Fe2Ir2Pt2 | 16.444 | 67 | −92447.09963 |  | −0.016 | 0.0009 |
| Our DFT code | r2scan (spin) | 500 | Lu2Ti2Fe2Ir2Pt2 | 16.444 | 128 | −92447.10463 |  | −0.022 | 0.0081 |
| Our DFT code | r2scan (spin) | 500 | Lu2Pt2Ir2Ti2Fe2 | 34.449 | 35 | −92445.06934 |  | −0.696 | 0.0106 |
| Our DFT code | r2scan | 500 | H2 | 975.000 | 1 | −31.89133 | −10.8017 0.0955 | 0.000 | 0.0074 |
| Our DFT code | r2scan (spin) | 500 | Lu4Pt4Ir4Ti4Fe4H2 | 31.317 | 13 | −184922.03701 |  | −0.415 | 0.5672 |
| Our DFT code | r2scan (spin) | 500 | Lu4Pt4Ir4Ti4Fe4 | 34.449 | 9 | −184890.14290 |  | −0.656 | 0.0557 |
| Our DFT code | r2scan (spin) | 500 | Lu4Pt4Ir4Ti4Fe4H2 | 31.317 | 13 | −184922.03319 |  | −0.505 | 0.3301 |
| Our DFT code | r2scan (spin) | 500 | Lu4Pt4Ir4Ti4Fe4H2 | 31.317 | 13 | −184922.03725 |  | −0.598 | 0.1948 |
| Our DFT code | r2scan (spin) | 500 | Lu4Pt4Ir4Ti4Fe4H2 | 31.317 | 13 | −184922.03839 |  | −0.701 | 0.2598 |
| Our DFT code | r2scan (spin) | 500 | Lu4Pt4Ir4Ti4Fe4H2 | 31.317 | 13 | −184922.03969 |  | −0.650 | 0.0692 |
| Our DFT code | r2scan (spin) | 500 | Lu4Pt4Ir4Ti4Fe4H2 | 31.317 | 13 | −184922.03862 |  | −0.704 | 0.2117 |
| Our DFT code | r2scan (spin) | 500 | Lu4Pt4Ir4Ti4Fe4H2 | 31.317 | 13 | −184922.05234 |  | −0.668 | 0.0736 |
| Our DFT code | r2scan (spin) | 500 | Lu4Pt4Ir4Ti4Fe4H2 | 31.317 | 13 | −184922.05718 |  | −0.678 | 0.2071 |
| Our DFT code | r2scan (spin) | 500 | Lu4Pt4Ir4Ti4Fe4H2 | 31.317 | 13 | −184922.06208 |  | −0.681 | 0.2277 |
| Our DFT code | r2scan (spin) | 500 | Lu4Pt4Ir4Ti4Fe4H2 | 31.317 | 13 | −184922.06498 |  | −0.680 | 0.2272 |
| Our DFT code | r2scan (spin) | 500 | Lu4Pt4Ir4Ti4Fe4H2 | 31.317 | 13 | −184922.06650 |  | −0.679 | 0.2233 |
| Our DFT code | r2scan (spin) | 500 | Lu4Pt4Ir4Ti4Fe4H2 | 31.317 | 13 | −184922.06626 |  | −0.680 | 0.2308 |
| Our DFT code | r2scan (spin) | 500 | Lu4Pt4Ir4Ti4Fe4H2 | 31.317 | 13 | −184922.06591 |  | −0.679 | 0.2092 |
| Our DFT code | r2scan (spin) | 500 | Lu4Pt4Ir4Ti4Fe4H2 | 31.317 | 13 | −184922.06058 |  | −0.673 | 0.2160 |
| Our DFT code | r2scan (spin) | 500 | Lu4Pt4Ir4Ti4Fe4H2 | 31.317 | 13 | −184922.04952 |  | −0.652 | 0.2554 |
| Our DFT code | r2scan (spin) | 500 | Lu4Pt4Ir4Ti4Fe4H2 | 31.317 | 13 | −184922.02690 |  | −0.592 | 0.3211 |
| Our DFT code | r2scan (spin) | 500 | Lu4Pt4Ir4Ti4Fe4H2 | 31.317 | 9 | −184922.02692 |  | −0.592 | 0.3211 |
| Our DFT code | r2scan (spin) | 500 | Lu4Pt4Ir4Ti4Fe4H2 | 31.317 | 9 | −184922.16299 |  | −0.684 | 0.2031 |
| Our DFT code | r2scan (spin) | 500 | Lu4Pt4Ir4Ti4Fe4H2 | 31.317 | 13 | −184922.14611 |  | −0.673 | 0.2301 |
| Our DFT code | r2scan (spin) | 500 | Lu4Pt4Ir4Ti4Fe4H2 | 31.317 | 13 | −184922.14516 |  | −0.665 | 0.2111 |
| Our DFT code | r2scan (spin) | 500 | Lu4Pt4Ir4Ti4Fe4H2 | 31.317 | 13 | −184922.10207 |  | −0.640 | 0.2740 |
| Our DFT code | r2scan (spin) | 500 | Lu4Pt4Ir4Ti4Fe4H2 | 31.317 | 9 | −184922.18365 |  | −0.665 | 0.0512 |
| Our DFT code | r2scan (spin) | 500 | Lu4Pt4Ir4Ti4Fe4H2 | 31.317 | 13 | −184922.18163 |  | −0.662 | 0.0510 |
| Our DFT code | r2scan (spin) | 500 | Lu4Pt4Ir4Ti4Fe4H2 | 31.317 | 9 | −184923.14455 |  | 0.096 | 0.1201 |
| Our DFT code | r2scan (spin) | 500 | Lu4Pt4Ir4Ti4Fe4H2 | 31.317 | 34 | −184922.02727 |  | −0.658 | 0.0531 |
| Our DFT code | r2scan (spin) | 500 | Lu4Pt4Ir4Ti4Fe4 | 34.449 | 21 | −184890.13528 |  | −0.670 | 0.0216 |
| Our DFT code | r2scan (spin) | 500 | Lu4Pt4Ir4Ti4Fe4H2 | 31.317 | 21 | −184922.17644 |  | −0.682 | 0.0811 |
| Our DFT code | r2scan (spin) | 500 | Lu4Pt4Ir4Ti4Fe4H2 | 31.317 | 21 | −184923.13789 |  | 0.120 | 0.0960 |
